# Optical properties: Rb2Sr2AsN, polymorph S2

The nominal charges in Rb2Sr2AsN are Rb +1, Sr +2, As -3 and N -3.

Optical properties of Rb2Sr2AsN in polymorph S2
Structure: S2 (P21/m), 48 atoms
Method: independent electrons in r²SCAN+rVV10, shifted by 0.35 eV to HSE06's gap
Left out: excitons, local fields (not in the ±; a field response has them), transitions that need a phonon, spin–orbit coupling in the spectrum, bands over 21 eV up
Not converged: absorption just above the edge, and so its onset and a film's efficiency
Not converged with the k-mesh: the permittivity and index
Not converged with the k-mesh: the birefringence


VASP, diagonal of the static dielectric tensor before the shift (principal values and birefringence use the whole tensor)
     E(ev)        X           Y           Z
    0.000000    6.127079    7.428550    7.588395

VASP, HSE06's levels at the band edges (eV)
 k-point     1 :       0.0000    0.0000    0.0000
  band No.  band energies     occupation
    231       1.8343      2.00000
    232       1.8984      2.00000
    233       2.4675      0.00000
    234       3.1243      0.00000

Direct transitions in r²SCAN+rVV10, with oscillator strengths f along x, y, z
lowest: 0.230 eV at Γ, (N p 49%, As p 34% and Sr p 10%) → (Rb s 33%, Sr s 15%, N p 14% and As s 12%), f = 0.0000, 0.0000, 0.0000
lowest with f ≥ 0.05: 0.366 eV at Γ, (N p 60%, As p 16% and Sr d 13%) → (Rb s 33%, Sr s 15%, N p 14% and As s 12%), f = 0.0000, 0.1220, 0.0303

First and highest prominent peaks of the mean ε₂ below 11 eV
3.18 eV: 5.60, N p → Sr d 11% and As p → Sr d 10%
8.44 eV: 2.18, N p → Sr d 22% and As p → Sr d 16%

Highest prominent peak of the loss function below 21 eV
10.6 eV: 0.96

Colour of daylight after 10 µm (CIELAB)
after the shift: L* 0, a* 0, b* 0
with no shift: L* 0, a* 0, b* 0

Values (± is the change between k-meshes, and at least the last digit; the spectrum's two meshes share their count along a₃)
Gap in r²SCAN+rVV10 (eV): 0.21
Gap in HSE06 (eV): 0.57 ± 0.02
Least direct gap after the shift (eV): 0.58 ± 0.02
Gap in HSE06 with r²SCAN's spin–orbit change (eV): 0.56 ± 0.02
Mean electronic permittivity after the shift: 6.34 ± 0.63
Most that the missing bands could add to it, by the sum rule: 0.24
Mean permittivity with no shift: 7.04
Mean index at 5000 nm: 2.524 ± 0.119
Birefringence at 5000 nm without local fields: 0.274 ± 0.318
Energy at which absorption first reaches 1 per µm (eV): 1.10 ± 0.13
Absorption 0.5 eV above the least direct gap (1/µm): 0.8 ± 4.5
Exciton's binding in the hydrogen model (meV): 72
Exciton's radius in the hydrogen model (Å): 15.9
Ideal solar efficiency of a 500 nm film (%): 12.2 ± 2.0
Solar limit of a perfect absorber with the same gap (%): 17.8 ± 0.8



Wall time and hardware
Rough PBE steps, only to start the orbitals (for the spectrum), in VASP at 600 eV, 48 atoms of S2 (P21/m), 6 k-points, 276 bands: 699 s on 16 CPU cores (AMD EPYC)
r²SCAN+rVV10, self-consistent (for the spectrum), in VASP at 600 eV, 48 atoms of S2 (P21/m), 6 k-points, 276 bands: 1147 s on 16 CPU cores (AMD EPYC)
r²SCAN+rVV10, dielectric function at the held density (for the spectrum), in VASP at 600 eV, 48 atoms of S2 (P21/m), 2 k-points, 688 bands: 676 s on 16 CPU cores (AMD EPYC)
r²SCAN+rVV10, dielectric function at the held density (for the spectrum), in VASP at 600 eV, 48 atoms of S2 (P21/m), 5 k-points, 688 bands: 1785 s on 16 CPU cores (AMD EPYC)
r²SCAN+rVV10, dipoles at single k-points at the held density (for the spectrum), in VASP at 600 eV, 48 atoms of S2 (P21/m), 3 k-points, 288 bands: 1538 s on 16 CPU cores (AMD EPYC)
Rough PBE steps, only to start the orbitals (for HSE06's gap), in VASP at 500 eV, 48 atoms of S2 (P21/m), 4 k-points, 276 bands: 338 s on 16 CPU cores (AMD EPYC)
r²SCAN, self-consistent (for HSE06's gap), in VASP at 500 eV, 48 atoms of S2 (P21/m), 4 k-points, 276 bands: 413 s on 16 CPU cores (AMD EPYC)
r²SCAN, continued with the band edges' points (for HSE06's gap), in VASP at 500 eV, 48 atoms of S2 (P21/m), 5 k-points, 276 bands: 467 s on 16 CPU cores (AMD EPYC)
HSE06, self-consistent from converged r²SCAN orbitals (for HSE06's gap), in VASP at 500 eV, 48 atoms of S2 (P21/m), 5 k-points, 256 bands: 7596 s on 16 CPU cores (AMD EPYC)
Rough PBE steps, only to start the orbitals (for the error bar of HSE06's gap), in VASP at 500 eV, 48 atoms of S2 (P21/m), 2 k-points, 276 bands: 156 s on 16 CPU cores (AMD EPYC)
r²SCAN, self-consistent (for the error bar of HSE06's gap), in VASP at 500 eV, 48 atoms of S2 (P21/m), 2 k-points, 276 bands: 202 s on 16 CPU cores (AMD EPYC)
r²SCAN, continued with the band edges' points (for the error bar of HSE06's gap), in VASP at 500 eV, 48 atoms of S2 (P21/m), 3 k-points, 276 bands: 292 s on 16 CPU cores (AMD EPYC)
HSE06, self-consistent from converged r²SCAN orbitals (for the error bar of HSE06's gap), in VASP at 500 eV, 48 atoms of S2 (P21/m), 3 k-points, 256 bands: 2102 s on 16 CPU cores (AMD EPYC)
Rough PBE steps, only to start the orbitals (for the spin–orbit change), in VASP at 500 eV, 48 atoms of S2 (P21/m), 2 k-points, 276 bands: 139 s on 16 CPU cores (AMD EPYC)
r²SCAN, self-consistent (for the spin–orbit change), in VASP at 500 eV, 48 atoms of S2 (P21/m), 2 k-points, 276 bands: 153 s on 16 CPU cores (AMD EPYC)
r²SCAN, continued with the band edges' points (for the spin–orbit change), in VASP at 500 eV, 48 atoms of S2 (P21/m), 3 k-points, 276 bands: 249 s on 16 CPU cores (AMD EPYC)
Rough PBE steps, only to start the orbitals of spinors (for the spin–orbit change), in VASP at 500 eV, 48 atoms of S2 (P21/m), 3 k-points, 552 bands: 901 s on 16 CPU cores (AMD EPYC)
r²SCAN with spin–orbit coupling, self-consistent (for the spin–orbit change), in VASP at 500 eV, 48 atoms of S2 (P21/m), 3 k-points, 552 bands: 4090 s on 16 CPU cores (AMD EPYC)
r²SCAN with spin–orbit coupling, continued with the band edges' points (for the spin–orbit change), in VASP at 500 eV, 48 atoms of S2 (P21/m), 4 k-points, 552 bands: 2493 s on 16 CPU cores (AMD EPYC)

Further known sources of error: the limited number of empty bands.
